# The filling of voids for S1: Mn3Sn2SO9

Its self-consistent runs, the preliminary ones and those for corrections included. Energies and band edges depend on the cutoff and k-points, and different programs and functionals share no zero
| Program | Functional | Cutoff (eV) | Cell | Å³/atom | k-points | Energy (eV) | Pressure (GPa) | Largest force (eV/Å) |
| --- | --- | --- | --- | --- | --- | --- | --- | --- |
| VASP | r2scan+rvv10 (spin) | 500 | Mn6Sn4S2O20 | 11.965 | 7 | −381.07275 |  | 4.5050 |
| VASP | r2scan+rvv10 (spin) | 600 | Mn6Sn4S2O20 | 11.960 | 7 | −381.43946 | 0.007 | 0.0089 |
| VASP | r2scan+rvv10 (spin) | 500 | Mn6Sn4S2O20 | 11.960 | 6 | −381.44311 |  | 0.1727 |
| VASP | r2scan+rvv10 (spin) | 500 | Mn6Sn4S2O20 | 11.960 | 6 | −381.33879 |  | 0.0351 |
| VASP | r2scan+rvv10 (spin) | 500 | Mn6Sn4S2O20 | 11.960 | 6 | −381.43528 |  | 0.1530 |
| VASP | r2scan+rvv10 (spin) | 500 | Mn6Sn4S2O20 | 11.960 | 6 | −381.46131 |  | 0.1500 |
| VASP | r2scan+rvv10 (spin) | 500 | Mn6Sn4S2O20 | 11.960 | 6 | −381.39412 |  | 0.0500 |
| VASP | r2scan+rvv10 (spin) | 500 | Mn6Sn4S2O20 | 11.960 | 6 | −381.44579 |  | 0.1027 |
| VASP | r2scan+rvv10 (spin) | 500 | Mn6Sn4S2O20 | 11.960 | 6 | −381.45948 |  | 0.1834 |
| VASP | r2scan+rvv10 (spin) | 500 | Mn6Sn4S2O20 | 11.960 | 6 | −381.47790 |  | 0.0863 |
| VASP | r2scan+rvv10 (spin) | 600 | Mn6Sn4S2O20 | 11.960 | 23 | −381.43984 | −0.039 | 0.0110 |
| VASP | r2scan+rvv10 (spin) | 600 | Mn6Sn4S2O20 | 11.928 | 7 | −381.57204 | 0.016 | 0.0048 |
| VASP | r2scan+rvv10 (spin) | 600 | Mn6Sn4S2O20 | 11.960 | 23 | −381.57905 | −0.324 | 0.0812 |
| VASP | r2scan+rvv10 (spin) | 600 | Mn6Sn4S2O20 | 11.928 | 23 | −381.57269 | 0.007 | 0.0044 |
| VASP | r2scan+rvv10 (spin) | 500 | Mn16O24 | 10.415 | 4 | −453.12808 |  | 4.1524 |
| VASP | r2scan+rvv10 (spin) | 600 | Mn16O24 | 10.373 | 4 | −480.54117 | −0.029 | 0.0261 |
| VASP | r2scan+rvv10 (spin) | 500 | Mn16O24 | 10.373 | 7 | −478.94469 |  | 0.3851 |
| VASP | r2scan+rvv10 (spin) | 500 | Mn16O24 | 10.373 | 7 | −480.37016 |  | 0.0351 |
| VASP | r2scan+rvv10 (spin) | 500 | Mn16O24 | 10.373 | 14 | −479.34915 |  | 0.3776 |
| VASP | r2scan+rvv10 (spin) | 600 | Mn16O24 | 10.334 | 10 | −479.89244 | −0.001 | 0.0186 |
| VASP | r2scan+rvv10 (spin) | 600 | Mn16O24 | 10.373 | 11 | −480.52871 | −0.056 | 0.0249 |
| VASP | r2scan+rvv10 (spin) | 600 | Mn16O24 | 10.334 | 21 | −479.89214 | 0.018 | 0.0180 |
| VASP | r2scan+rvv10 (spin) | 500 | Mn1S2 | 19.612 | 17 | −34.07931 |  | 0.0379 |
| VASP | r2scan+rvv10 (spin) | 600 | Mn1S2 | 18.336 | 17 | −34.11608 | −0.089 | 0.0013 |
| VASP | r2scan+rvv10 (spin) | 600 | Mn1S2 | 18.296 | 24 | −34.11694 | 0.001 | 0.0048 |
| VASP | r2scan+rvv10 (spin) | 600 | Mn1S2 | 18.296 | 69 | −34.12774 | −0.049 | 0.0078 |
| VASP | r2scan+rvv10 (spin) | 500 | Mn2S4 | 18.296 | 34 | −68.14546 |  | 0.1055 |
| VASP | r2scan+rvv10 (spin) | 500 | Mn1S2 | 18.296 | 29 | −34.11404 |  | 0.0067 |
| VASP | r2scan+rvv10 (spin) | 500 | Mn1S2 | 18.296 | 28 | −34.11141 |  | 0.0088 |
| VASP | r2scan+rvv10 (spin) | 500 | Mn2S4 | 18.296 | 16 | −68.22315 |  | 0.0239 |
| VASP | r2scan+rvv10 (spin) | 500 | Mn2S4 | 18.296 | 36 | −68.14168 |  | 0.1007 |
| VASP | r2scan+rvv10 (spin) | 500 | Mn4S8 | 18.296 | 8 | −136.44601 |  | 0.0182 |
| VASP | r2scan+rvv10 (spin) | 600 | Mn1S2 | 18.296 | 56 | −34.12763 | −0.041 | 0.0070 |
| VASP | r2scan+rvv10 (spin) | 500 | Mn1S2 | 19.612 | 54 | −34.09372 |  | 0.0431 |
| VASP | r2scan+rvv10 (spin) | 500 | Mn2S4 | 19.612 | 92 | −68.11306 |  | 0.1629 |
| VASP | r2scan+rvv10 (spin) | 500 | Mn1S2 | 19.612 | 69 | −34.09368 |  | 0.0434 |
| VASP | r2scan+rvv10 (spin) | 500 | Sn2O4 | 12.091 | 15 | −83.33456 |  | 0.0493 |
| VASP | r2scan+rvv10 | 600 | Sn2O4 | 12.022 | 12 | −83.33614 | −0.017 | 0.0026 |
| VASP | r2scan+rvv10 | 600 | Sn2O4 | 12.022 | 42 | −83.34061 | 0.068 | 0.0047 |
| VASP | r2scan+rvv10 (spin) | 500 | Mn4S4O16 | 12.329 | 9 | −229.85658 |  | 0.2133 |
| VASP | r2scan+rvv10 (spin) | 600 | Mn4S4O16 | 12.118 | 6 | −230.04717 | −0.018 | 0.0132 |
| VASP | r2scan+rvv10 (spin) | 500 | Mn4S4O16 | 12.118 | 9 | −229.92734 |  | 0.0521 |
| VASP | r2scan+rvv10 (spin) | 500 | Mn4S4O16 | 12.118 | 9 | −229.89858 |  | 0.0365 |
| VASP | r2scan+rvv10 (spin) | 500 | Mn4S4O16 | 12.118 | 9 | −229.91688 |  | 0.0459 |
| VASP | r2scan+rvv10 (spin) | 500 | Mn4S4O16 | 12.118 | 9 | −229.94240 |  | 0.0603 |
| VASP | r2scan+rvv10 (spin) | 600 | Mn4S4O16 | 12.118 | 24 | −230.09184 | −0.092 | 0.0395 |
| VASP | r2scan+rvv10 (spin) | 600 | Mn6Sn4S2O20 | 11.960 | 23 | −381.57905 | −0.196 | 0.0817 |
